# A search for the first reaction for S1: ZrBClO3

Its self-consistent runs, the preliminary ones and those for corrections included. Energies and band edges depend on the cutoff and k-points, and different programs and functionals share no zero
| Program | Functional | Cutoff (eV) | Cell | Å³/atom | k-points | Energy (eV) | Pressure (GPa) | Largest force (eV/Å) |
| --- | --- | --- | --- | --- | --- | --- | --- | --- |
| VASP | r2scan+rvv10 (spin) | 500 | Zr2Cl8 | 30.269 | 8 | −115.90054 |  | 0.0500 |
| VASP | r2scan+rvv10 | 600 | Zr2Cl8 | 27.317 | 7 | −116.04736 | −0.032 | 0.0088 |
| VASP | r2scan+rvv10 | 600 | Zr2Cl8 | 27.317 | 26 | −116.05313 | 0.021 | 0.0056 |
| VASP | r2scan+rvv10 (spin) | 500 | Zr4O8 | 11.830 | 14 | −189.12728 |  | 0.0606 |
| VASP | r2scan+rvv10 | 600 | Zr4O8 | 11.688 | 10 | −189.20289 | 0.127 | 0.0070 |
| VASP | r2scan+rvv10 | 600 | Zr4O8 | 11.688 | 50 | −189.20403 | 0.124 | 0.0074 |
| VASP | r2scan+rvv10 | 600 | O1H2 | 650.000 | 1 | −15.06425 | −0.002 | 0.0013 |
| VASP | r2scan+rvv10 | 600 | O1H2 | 650.000 | 1 | −15.06426 | −0.002 | 0.0012 |
| VASP | r2scan+rvv10 (spin) | 500 | H24O12 | 7.553 | 6 | −189.25167 |  | 0.1471 |
| VASP | r2scan+rvv10 | 600 | H24O12 | 7.623 | 6 | −189.36404 | 0.038 | 0.0119 |
| VASP | r2scan+rvv10 | 600 | H24O12 | 7.623 | 16 | −189.36406 | −0.232 | 0.0119 |
| VASP | r2scan+rvv10 (spin) | 500 | H24O12 | 7.799 | 6 | −189.14530 |  | 0.1302 |
| VASP | r2scan+rvv10 | 600 | H24O12 | 7.701 | 6 | −189.29033 | 0.054 | 0.0072 |
| VASP | r2scan+rvv10 | 600 | H24O12 | 7.701 | 18 | −189.29000 | −0.189 | 0.0077 |
| VASP | r2scan+rvv10 (spin) | 500 | H8O4 | 6.227 | 12 | −63.04217 |  | 0.1829 |
| VASP | r2scan+rvv10 | 600 | H8O4 | 6.064 | 12 | −63.09340 | 0.126 | 0.0226 |
| VASP | r2scan+rvv10 | 600 | H8O4 | 6.064 | 40 | −63.09294 | −0.169 | 0.0225 |
| VASP | r2scan+rvv10 (spin) | 500 | Zr4H24Cl16O12 | 15.856 | 4 | −423.86084 |  | 0.1547 |
| VASP | r2scan+rvv10 | 600 | Zr4H24Cl16O12 | 14.761 | 3 | −424.25827 | −0.012 | 0.0142 |
| VASP | r2scan+rvv10 | 600 | Zr4H24Cl16O12 | 14.761 | 11 | −424.26116 | −0.055 | 0.0150 |
